# Searches of neighbouring compositions: AgB3PbF12

DFT here is VASP in r²SCAN+rVV10. “The potential” is a learned interatomic potential.

AgB4PbF15, as DFT relaxed it:
P1; a 6.620, b 9.115, c 9.264, α 105.6, β 90.1, γ 110.1
Ag 0.011 0.948 0.545
Ag 0.295 0.423 0.130
B 0.463 0.649 0.852
B 0.910 0.050 0.226
B 0.454 0.308 0.432
B 0.900 0.710 0.817
B 0.425 0.148 0.848
B 0.879 0.554 0.232
B 0.440 0.819 0.441
B 0.873 0.212 0.818
Pb 0.325 0.910 0.137
Pb 0.045 0.434 0.523
F 0.365 0.623 0.979
F 0.962 0.339 0.942
F 0.724 0.971 0.125
F 0.277 0.226 0.498
F 0.689 0.643 0.885
F 0.483 0.206 0.298
F 0.352 0.936 0.418
F 0.042 0.646 0.161
F 0.642 0.373 0.531
F 0.849 0.735 0.686
F 0.949 0.428 0.256
F 0.862 0.144 0.359
F 0.342 0.270 0.871
F 0.987 0.589 0.794
F 0.373 0.524 0.724
F 0.472 0.120 0.981
F 0.023 0.848 0.927
F 0.686 0.483 0.141
F 0.285 0.712 0.505
F 0.639 0.213 0.785
F 0.472 0.736 0.297
F 0.405 0.437 0.398
F 0.077 0.145 0.163
F 0.629 0.898 0.534
F 0.961 0.238 0.686
F 0.979 0.933 0.263
F 0.861 0.647 0.373
F 0.486 0.798 0.840
F 0.852 0.064 0.830
F 0.303 0.009 0.740
Ag has 8 F at 2.41–2.75 Å; B has 4 F at 1.34–1.58 Å; Pb has 9 or 10 F at 2.52–3.01 Å.

The relaxation of AgB4PbF15 on the coarser k-mesh, printed by the script:
step   energy/eV  volume/Å³  force/(eV/Å)  pressure/GPa  cycles
   1  -411.39566    526.961        0.3187         0.725       8
   2  -411.43926    516.489        0.3304         1.027      10
   3  -411.48027    507.581        0.2141         -0.14      13
   4  -411.48424    509.124        0.1287        -0.093      11
   5  -411.49527    511.491        0.0873          0.03      11
   6  -411.49819    509.317        0.0837        -0.027      12
   7  -411.50254    508.211         0.114        -0.125      12
   8  -411.50457    507.395        0.1044        -0.017      11
   9  -411.50843    507.708          0.07        -0.056      11
  10  -411.50836    506.061         0.293         -0.21      11
  11  -411.51091    505.296        0.1561        -0.191      11
  12    -411.508    502.759        0.4213        -0.216      11
  13  -411.50729    504.591        0.3206         0.288      11
  14  -411.51275    504.247        0.1904         0.021      12
  15  -411.51101    503.441         0.275        -0.135      12
  16   -411.5141    504.048        0.1651         0.138      11
  17  -411.51535    503.555        0.2107        -0.101      12
  18    -411.516    503.995        0.1592        -0.074      11
  19  -411.51583     503.35         0.141         0.037      12
  20  -411.51738     503.37        0.0655         0.043      12
  21  -411.51718    503.171        0.1194         0.046      13
  22  -411.51766    503.062        0.1137        -0.075      12
  23  -411.51839    503.857        0.0653         0.004      11
  24  -411.51868    503.033        0.0338         0.016      13

VASP's OSZICAR for AgB4PbF15, on the final 4×3×3 k-mesh:
       N       E                     dE             d eps       ncg     rms          rms(c)
DAV:   1    -0.411578980890E+03   -0.41158E+03   -0.80126E+00 10713   0.189E+01    0.216E+00
DAV:   2    -0.411528169025E+03    0.50812E-01   -0.72504E-01 13188   0.615E+00    0.122E+00
DAV:   3    -0.411517629406E+03    0.10540E-01   -0.16125E-01 12108   0.205E+00    0.426E-01
DAV:   4    -0.411518305218E+03   -0.67581E-03   -0.14070E-02 12540   0.838E-01    0.198E-01
DAV:   5    -0.411518482863E+03   -0.17765E-03   -0.19796E-03 12756   0.255E-01    0.521E-02
DAV:   6    -0.411518491457E+03   -0.85945E-05   -0.38573E-04 12558   0.146E-01    0.228E-02
DAV:   7    -0.411518496456E+03   -0.49983E-05   -0.49810E-05  7878   0.490E-02
   1 F= -.41151850E+03 E0= -.41151850E+03  d E =-.467099E-48

Ag2B4PbF16, as DFT relaxed it:
C2/m; a 7.047, b 14.789, c 6.426, α 90.0, β 122.8, γ 90.0
Ag 4h 0.500 0.808 0.500
B 4i 0.191 0.000 0.390
B 4g 0.500 0.783 0.000
Pb 2b 0.500 0.000 0.000
F 8j 0.659 0.839 0.995
F 4i 0.704 0.000 0.742
F 8j 0.267 0.923 0.549
F 8j 0.605 0.730 0.214
F 4i 0.040 0.000 0.762
Ag has 8 F at 2.43–2.78 Å; B has 4 F at 1.37–1.43 Å; Pb has 12 F at 2.63–2.74 Å.

The relaxation of Ag2B4PbF16 on the coarser k-mesh, printed by the script:
step   energy/eV  volume/Å³  force/(eV/Å)  pressure/GPa  cycles
   1   -230.1796    294.565        0.3258         0.491       8
   2  -230.20142    288.698         0.341         0.949      10
   3  -230.22834    284.634        0.2101         0.703      10
   4  -230.24281    282.442        0.1113        -0.041      10
   5  -230.24392    282.296        0.0816        -0.253      11
   6  -230.24752    281.466        0.0359         0.044      12

VASP's OSZICAR for Ag2B4PbF16, on the final 4×4×3 k-mesh:
       N       E                     dE             d eps       ncg     rms          rms(c)
DAV:   1    -0.230278788021E+03   -0.23028E+03   -0.40464E+00  7560   0.171E+01    0.163E+00
DAV:   2    -0.230251933754E+03    0.26854E-01   -0.26939E-01 10080   0.425E+00    0.921E-01
DAV:   3    -0.230248704990E+03    0.32288E-02   -0.70926E-02  8985   0.185E+00    0.429E-01
DAV:   4    -0.230247352968E+03    0.13520E-02   -0.88564E-03  9210   0.866E-01    0.194E-01
DAV:   5    -0.230247259450E+03    0.93517E-04   -0.10929E-03  9765   0.296E-01    0.343E-02
DAV:   6    -0.230247265826E+03   -0.63760E-05   -0.13845E-04 10080   0.964E-02    0.156E-02
DAV:   7    -0.230247269796E+03   -0.39697E-05   -0.19581E-05  6615   0.338E-02
   1 F= -.23024727E+03 E0= -.23024727E+03  d E =-.293649-140

AgB4Pb2F17, as DFT relaxed it:
P1; a 8.854, b 9.386, c 9.549, α 89.2, β 66.1, γ 65.7
Ag 0.371 0.322 0.308
Ag 0.376 0.816 0.809
B 0.136 0.967 0.577
B 0.931 0.560 0.535
B 0.522 0.031 0.555
B 0.461 0.454 0.552
B 0.105 0.506 0.046
B 0.926 0.058 0.038
B 0.533 0.532 0.052
B 0.443 0.972 0.070
Pb 0.641 0.674 0.308
Pb 0.023 0.858 0.290
Pb 0.632 0.179 0.813
Pb 0.033 0.349 0.780
F 0.808 0.810 0.266
F 0.168 0.596 0.103
F 0.258 0.368 0.944
F 0.990 0.462 0.172
F 0.418 0.128 0.106
F 0.389 0.126 0.701
F 0.053 0.395 0.495
F 0.783 0.588 0.503
F 0.840 0.113 0.199
F 0.522 0.385 0.056
F 0.710 0.502 0.037
F 0.505 0.597 0.929
F 0.032 0.640 0.448
F 0.960 0.008 0.582
F 0.566 0.341 0.615
F 0.291 0.450 0.597
F 0.537 0.925 0.906
F 0.806 0.308 0.766
F 0.164 0.104 0.571
F 0.268 0.856 0.439
F 0.142 0.905 0.707
F 0.436 0.605 0.600
F 0.402 0.632 0.195
F 0.058 0.897 0.012
F 0.799 0.066 0.985
F 0.869 0.608 0.694
F 0.505 0.887 0.549
F 0.697 0.994 0.547
F 0.500 0.106 0.435
F 0.020 0.146 0.960
F 0.006 0.590 0.966
F 0.549 0.869 0.137
F 0.273 0.970 0.121
F 0.556 0.416 0.388
Ag has 6 F at 2.43–2.71 Å; B has 4 F at 1.37–1.42 Å; Pb has 4 or 5 F at 2.23–2.65 Å.

The relaxation of AgB4Pb2F17 on the coarser k-mesh, printed by the script:
step   energy/eV  volume/Å³  force/(eV/Å)  pressure/GPa  cycles
   1  -549.83216    661.718        0.3228         0.727       8
   2   -549.8508    648.569        0.3364         1.331      13
   3  -549.90775    649.653        0.0946        -0.053      11
   4  -549.90587    650.123        0.1104        -0.138      11
   5  -549.91523    650.109        0.0393        -0.052      12

VASP's OSZICAR for AgB4Pb2F17, on the final 3×3×3 k-mesh:
       N       E                     dE             d eps       ncg     rms          rms(c)
DAV:   1    -0.549962887833E+03   -0.54996E+03   -0.86043E+00  8673   0.178E+01    0.222E+00
DAV:   2    -0.549924412316E+03    0.38476E-01   -0.77584E-01 10932   0.550E+00    0.124E+00
DAV:   3    -0.549919202720E+03    0.52096E-02   -0.18043E-01 10590   0.190E+00    0.554E-01
DAV:   4    -0.549917517027E+03    0.16857E-02   -0.15498E-02 11742   0.833E-01    0.274E-01
DAV:   5    -0.549917957692E+03   -0.44067E-03   -0.30365E-03 10473   0.334E-01    0.512E-02
DAV:   6    -0.549917981359E+03   -0.23668E-04   -0.24074E-04 11526   0.104E-01    0.282E-02
DAV:   7    -0.549917997720E+03   -0.16361E-04   -0.52907E-05  6603   0.446E-02    0.878E-03
DAV:   8    -0.549917999133E+03   -0.14132E-05   -0.17690E-05  5289   0.411E-02
   1 F= -.54991800E+03 E0= -.54991800E+03  d E =-.131635-110

Ag2B5PbF19, as DFT relaxed it:
P1; a 4.994, b 6.681, c 10.422, α 86.1, β 78.6, γ 70.0
Ag 0.254 0.264 0.939
Ag 0.354 0.704 0.172
B 0.647 0.541 0.846
B 0.431 0.166 0.589
B 0.851 0.622 0.420
B 0.935 0.270 0.268
B 0.858 0.914 0.999
Pb 0.156 0.790 0.647
F 0.464 0.752 0.834
F 0.997 0.698 0.019
F 0.360 0.057 0.498
F 0.346 0.382 0.564
F 0.674 0.724 0.335
F 0.928 0.392 0.405
F 0.104 0.673 0.399
F 0.733 0.085 0.587
F 0.719 0.663 0.553
F 0.106 0.353 0.178
F 0.624 0.474 0.976
F 0.652 0.337 0.257
F 0.566 0.411 0.773
F 0.285 0.121 0.713
F 0.857 0.960 0.864
F 0.052 0.065 0.300
F 0.002 0.030 0.047
F 0.936 0.530 0.796
F 0.568 0.974 0.065
Ag has 8 F at 2.42–2.85 Å; B has 3 or 4 F at 1.34–1.46 Å; Pb has 10 F at 2.50–2.95 Å.

The relaxation of Ag2B5PbF19 on the coarser k-mesh, printed by the script:
step   energy/eV  volume/Å³  force/(eV/Å)  pressure/GPa  cycles
   1  -257.87713    333.253        0.3316         0.565      10
   2  -257.90474    326.632        0.3372         1.107      10
   3  -257.94382    320.753        0.3746        -0.088      11
   4  -257.93797    321.393        0.2455         -0.13      11
   5  -257.94993    322.698        0.1519         0.076      12
   6  -257.95435    321.595        0.1428        -0.081      12
   7  -257.95323    320.526        0.3008        -0.214      12
   8    -257.957    320.934        0.0713         0.017      12
   9  -257.95734    320.995        0.2062        -0.147      12
  10  -257.95917     320.77        0.1042         -0.09      13
  11  -257.95967     320.27        0.0293        -0.005      12

VASP's OSZICAR for Ag2B5PbF19, on the final 5×4×3 k-mesh:
       N       E                     dE             d eps       ncg     rms          rms(c)
DAV:   1    -0.257989908095E+03   -0.25799E+03   -0.48572E+00 11304   0.181E+01    0.171E+00
DAV:   2    -0.257964411771E+03    0.25496E-01   -0.32610E-01 13338   0.454E+00    0.969E-01
DAV:   3    -0.257961117061E+03    0.32947E-02   -0.78326E-02 13122   0.180E+00    0.392E-01
DAV:   4    -0.257960340135E+03    0.77693E-03   -0.79654E-03 13338   0.750E-01    0.177E-01
DAV:   5    -0.257960247806E+03    0.92329E-04   -0.98494E-04 14103   0.282E-01    0.351E-02
DAV:   6    -0.257960230804E+03    0.17003E-04   -0.27168E-04 13428   0.125E-01    0.183E-02
DAV:   7    -0.257960212993E+03    0.17811E-04   -0.74165E-05 11961   0.791E-02    0.100E-02
DAV:   8    -0.257960205652E+03    0.73412E-05   -0.26923E-05  9054   0.504E-02
   1 F= -.25796021E+03 E0= -.25796021E+03  d E =-.382893E-20

BF3, as DFT relaxed it:
P21/c; a 4.455, b 13.514, c 6.995, α 90.0, β 107.2, γ 90.0
B 4e 0.860 0.865 0.256
B 4e 0.502 0.116 0.259
F 4e 0.743 0.719 0.797
F 4e 0.075 0.634 0.663
F 4e 0.756 0.551 0.811
F 4e 0.718 0.149 0.418
F 4e 0.244 0.424 0.776
F 4e 0.549 0.376 0.582
B has 3 F at 1.31–1.32 Å.

The relaxation of BF3 on the coarser k-mesh, printed by the script:
step   energy/eV  volume/Å³  force/(eV/Å)  pressure/GPa  cycles
   1  -221.77797    465.177        0.0547        -0.901      10
   2  -221.82983    455.935        0.0611        -0.829      11
   3  -221.90386    441.245        0.0675        -0.653      11
   4  -221.95973    427.473        0.0671        -0.437      11
   5  -221.99646    414.614        0.0723        -0.186      10
   6  -222.00614    402.098         0.062         0.022      10
   7  -222.00142    398.191        0.0977         0.199       9
   8  -222.01118    402.522        0.1145        -0.099      10
   9  -222.01589    402.347        0.0408         0.044       9

VASP's OSZICAR for BF3, on the final 6×4×2 k-mesh:
       N       E                     dE             d eps       ncg     rms          rms(c)
DAV:   1    -0.222074504084E+03   -0.22207E+03   -0.49212E+00  9380   0.193E+01    0.171E+00
DAV:   2    -0.222017880171E+03    0.56624E-01   -0.21812E-01 11430   0.310E+00    0.883E-01
DAV:   3    -0.222019754282E+03   -0.18741E-02   -0.70711E-02 11160   0.121E+00    0.404E-01
DAV:   4    -0.222020445304E+03   -0.69102E-03   -0.82726E-03 11480   0.814E-01    0.137E-01
DAV:   5    -0.222020448416E+03   -0.31115E-05   -0.10831E-03 11110   0.197E-01    0.331E-02
DAV:   6    -0.222020482331E+03   -0.33915E-04   -0.13715E-04 12420   0.714E-02    0.112E-02
DAV:   7    -0.222020485256E+03   -0.29247E-05   -0.31671E-06  5710   0.195E-02
   1 F= -.22202049E+03 E0= -.22202049E+03  d E =-.542244E-25

The lowest states of the two searches for Ag2B5Pb2F21, in the potential:
group  atoms  Å³/atom  meV/atom
P1        30    13.76       0.0
P1        30    12.97       0.5
P1        30    12.92       0.6
P1        30    13.40       1.6
P1        60    13.24       1.7
P1        60    13.49       1.8
P1        30    13.35       2.0
P1        60    13.00       2.7
P1        60    12.31       2.8
P1        60    13.16       3.8
P1        60    13.22       4.2
P1        60    13.26       6.0

The lowest of them:
P1; a 6.782, b 6.858, c 9.721, α 103.7, β 98.1, γ 105.7
Ag 0.029 0.494 0.509
Ag 0.462 0.052 0.469
B 0.278 0.647 0.216
B 0.416 0.709 0.802
B 0.784 0.366 0.792
B 0.673 0.304 0.217
B 0.983 0.985 0.494
Pb 0.281 0.208 0.900
Pb 0.821 0.843 0.095
F 0.543 0.152 0.088
F 0.858 0.250 0.244
F 0.576 0.297 0.333
F 0.368 0.545 0.675
F 0.599 0.198 0.724
F 0.163 0.075 0.606
F 0.627 0.830 0.838
F 0.374 0.627 0.918
F 0.879 0.784 0.494
F 0.720 0.503 0.198
F 0.052 0.984 0.363
F 0.064 0.007 0.996
F 0.118 0.692 0.136
F 0.243 0.656 0.356
F 0.284 0.448 0.147
F 0.945 0.287 0.833
F 0.838 0.490 0.702
F 0.742 0.486 0.917
F 0.290 0.837 0.783
F 0.470 0.802 0.233
F 0.854 0.113 0.509
Ag has 6 or 7 F at 2.38–2.70 Å; B has 4 F at 1.37–1.41 Å; Pb has 4 or 5 F at 2.20–2.63 Å.

The lowest states of the two searches for AgB4PbF15, in the potential:
group  atoms  Å³/atom  meV/atom
P1        42    12.55       0.0
P1        42    12.58       0.2
P1        42    12.58       0.4
P1        42    12.57       0.6
P1        42    12.58       2.8
P1        21    12.55       3.0
P1        42    12.54       3.0
P1        21    12.62       3.3
P1        42    12.57       3.8
P1        21    12.61       3.9
P1        42    12.57       4.0
P1        42    12.19       4.3

The lowest of them:
P1; a 6.678, b 9.348, c 9.388, α 74.9, β 69.2, γ 89.3
Ag 0.014 0.550 0.048
Ag 0.300 0.124 0.585
B 0.460 0.856 0.350
B 0.921 0.227 0.935
B 0.445 0.433 0.707
B 0.892 0.820 0.289
B 0.424 0.848 0.858
B 0.888 0.240 0.437
B 0.440 0.429 0.191
B 0.868 0.813 0.786
Pb 0.318 0.136 0.093
Pb 0.050 0.525 0.553
F 0.355 0.976 0.387
F 0.950 0.943 0.675
F 0.719 0.152 0.021
F 0.301 0.521 0.782
F 0.681 0.885 0.357
F 0.460 0.302 0.814
F 0.332 0.406 0.090
F 0.020 0.154 0.345
F 0.647 0.510 0.624
F 0.846 0.694 0.257
F 0.989 0.263 0.542
F 0.903 0.358 0.829
F 0.342 0.874 0.740
F 0.975 0.792 0.408
F 0.375 0.724 0.462
F 0.470 0.977 0.889
F 0.014 0.930 0.160
F 0.688 0.166 0.524
F 0.314 0.512 0.288
F 0.637 0.785 0.790
F 0.453 0.287 0.281
F 0.367 0.394 0.598
F 0.063 0.140 0.858
F 0.638 0.502 0.099
F 0.961 0.690 0.742
F 0.002 0.268 0.041
F 0.879 0.379 0.343
F 0.488 0.855 0.201
F 0.852 0.808 0.935
F 0.305 0.741 0.991
Ag has 8 F at 2.41–2.75 Å; B has 4 F at 1.34–1.56 Å; Pb has 8 or 10 F at 2.49–2.93 Å.

The lowest states of the two searches for Ag2B5PbF19, in the potential:
group  atoms  Å³/atom  meV/atom
P1        27    12.34       0.0
P1        27    12.76       1.2
P1        54    12.90       1.6
P1        54    12.65       1.7
P1        54    12.90       1.9
P1        27    12.31       2.1
P1        27    12.85       2.4
P1        27    12.82       2.6
P1        54    12.61       2.6
P1        54    12.55       3.2
P1        54    12.54       3.3
P1        54    12.89       3.6

The lowest of them:
P1; a 5.061, b 6.731, c 10.580, α 86.5, β 79.0, γ 70.4
Ag 0.250 0.275 0.943
Ag 0.351 0.714 0.178
B 0.660 0.535 0.844
B 0.427 0.162 0.596
B 0.845 0.620 0.420
B 0.930 0.278 0.268
B 0.860 0.917 0.994
Pb 0.150 0.793 0.647
F 0.472 0.730 0.813
F 0.015 0.713 0.026
F 0.345 0.060 0.507
F 0.349 0.376 0.574
F 0.675 0.724 0.336
F 0.924 0.393 0.399
F 0.094 0.669 0.404
F 0.723 0.076 0.589
F 0.709 0.654 0.548
F 0.103 0.356 0.180
F 0.627 0.506 0.976
F 0.655 0.345 0.254
F 0.604 0.376 0.788
F 0.290 0.116 0.718
F 0.874 0.939 0.860
F 0.041 0.073 0.296
F 0.972 0.057 0.037
F 0.941 0.530 0.796
F 0.574 0.964 0.052
Ag has 6 or 8 F at 2.40–2.99 Å; B has 3 or 4 F at 1.34–1.47 Å; Pb has 9 F at 2.48–2.84 Å.

The lowest states of the two searches for AgB5Pb2F20, in the potential:
group  atoms  Å³/atom  meV/atom
P1        56    12.96       0.0
P1        56    12.94       0.0
P1        56    12.73       1.0
P1        56    12.85       1.1
P1        56    13.09       2.8
P1        56    12.73       3.0
P1        56    12.74       3.2
P1        56    12.94       3.5
P1        56    12.63       3.5
P1        56    12.88       4.1
P1        56    12.78       4.3
P1        56    12.95       4.3

The lowest of them:
P1; a 6.778, b 11.103, c 11.167, α 61.0, β 80.9, γ 85.5
Ag 0.376 0.586 0.359
Ag 0.303 0.872 0.674
B 0.404 0.537 0.714
B 0.697 0.496 0.168
B 0.005 0.228 0.932
B 0.206 0.613 0.999
B 0.799 0.904 0.786
B 0.628 0.117 0.415
B 0.135 0.215 0.593
B 0.098 0.843 0.437
B 0.429 0.995 0.082
B 0.828 0.554 0.453
Pb 0.826 0.567 0.801
Pb 0.152 0.226 0.241
Pb 0.556 0.236 0.691
Pb 0.921 0.826 0.143
F 0.359 0.687 0.897
F 0.941 0.092 0.013
F 0.424 0.495 0.613
F 0.521 0.447 0.260
F 0.171 0.661 0.096
F 0.186 0.236 0.852
F 0.860 0.413 0.222
F 0.501 0.662 0.663
F 0.254 0.761 0.422
F 0.233 0.337 0.553
F 0.726 0.779 0.810
F 0.822 0.124 0.346
F 0.980 0.882 0.331
F 0.947 0.209 0.664
F 0.496 0.172 0.316
F 0.639 0.998 0.750
F 0.569 0.908 0.166
F 0.528 0.078 0.950
F 0.702 0.666 0.388
F 0.744 0.436 0.467
F 0.010 0.584 0.365
F 0.855 0.533 0.581
F 0.288 0.912 0.077
F 0.334 0.076 0.137
F 0.617 0.194 0.484
F 0.957 0.948 0.681
F 0.175 0.963 0.426
F 0.257 0.107 0.677
F 0.860 0.892 0.905
F 0.581 0.981 0.508
F 0.983 0.773 0.566
F 0.120 0.204 0.475
F 0.675 0.497 0.045
F 0.203 0.548 0.756
F 0.033 0.633 0.938
F 0.860 0.308 0.849
F 0.498 0.438 0.824
F 0.727 0.630 0.144
F 0.253 0.473 0.066
F 0.024 0.285 0.019
Ag has 6 F at 2.35–2.71 Å; B has 4 F at 1.37–1.42 Å; Pb has 8 or 9 F at 2.43–2.84 Å.

The lowest states of the two searches for AgB4Pb2F17, in the potential:
group  atoms  Å³/atom  meV/atom
P1        48    13.79       0.0
P1        24    13.64       0.2
P1        24    13.29       3.7
P1        24    13.74       4.3
P1        24    13.73       4.3
P1        48    13.73       4.5
P1        48    13.85       4.5
P1        48    13.87       4.6
P1        48    13.79       4.6
P1        48    13.65       4.7
P1        24    13.63       5.2
P1        48    13.25       5.3

The lowest of them:
P1; a 8.863, b 9.456, c 9.608, α 89.2, β 66.3, γ 65.9
Ag 0.386 0.309 0.305
Ag 0.378 0.806 0.808
B 0.134 0.969 0.578
B 0.934 0.558 0.530
B 0.522 0.030 0.557
B 0.461 0.453 0.555
B 0.104 0.510 0.043
B 0.925 0.061 0.037
B 0.533 0.531 0.055
B 0.444 0.969 0.070
Pb 0.638 0.679 0.310
Pb 0.020 0.857 0.288
Pb 0.632 0.182 0.813
Pb 0.029 0.349 0.778
F 0.805 0.810 0.268
F 0.163 0.602 0.101
F 0.256 0.371 0.950
F 0.982 0.473 0.167
F 0.423 0.121 0.106
F 0.391 0.125 0.700
F 0.061 0.398 0.488
F 0.790 0.580 0.494
F 0.837 0.115 0.195
F 0.522 0.385 0.057
F 0.708 0.503 0.039
F 0.504 0.596 0.934
F 0.026 0.645 0.449
F 0.959 0.008 0.586
F 0.566 0.344 0.619
F 0.295 0.446 0.599
F 0.529 0.925 0.909
F 0.804 0.308 0.769
F 0.159 0.106 0.577
F 0.265 0.864 0.441
F 0.145 0.905 0.705
F 0.434 0.603 0.602
F 0.403 0.629 0.196
F 0.057 0.904 0.012
F 0.801 0.066 0.981
F 0.869 0.602 0.688
F 0.510 0.886 0.553
F 0.696 0.998 0.546
F 0.497 0.100 0.437
F 0.015 0.151 0.960
F 0.015 0.588 0.955
F 0.554 0.865 0.132
F 0.274 0.968 0.128
F 0.556 0.416 0.393
Ag has 6 F at 2.41–2.78 Å; B has 4 F at 1.37–1.42 Å; Pb has 4 or 5 F at 2.20–2.64 Å.

The lowest states of the two searches for Ag2B4PbF16, in the potential:
group  atoms  Å³/atom  meV/atom
C2/m      23    12.81       0.0
P-1       23    12.84       0.0
P1        23    12.70       0.8
P1        23    12.70       0.8
P1        46    12.62       1.1
P1        23    12.49       1.2
P1        23    12.54       1.2
P1        23    12.54       1.2
P1        23    12.71       1.8
P1        23    12.71       1.8
P1        23    12.50       2.8
Pc        46    12.44       3.0

The lowest of them:
C2/m; a 6.983, b 15.604, c 6.378, α 90.0, β 122.0, γ 90.0
Ag 4h 0.500 0.687 0.500
B 4i 0.803 0.000 0.611
B 4g 0.000 0.707 0.000
Pb 2b 0.500 0.000 0.000
F 8j 0.165 0.654 0.007
F 4i 0.964 0.000 0.246
F 8j 0.228 0.573 0.453
F 8j 0.898 0.758 0.787
F 4i 0.292 0.000 0.248
Ag has 8 F at 2.45–2.80 Å; B has 4 F at 1.37–1.42 Å; Pb has 12 F at 2.66–2.75 Å.
